# Local structure and the atoms' vibrations: K2Tl2Ag2Sn9Au3Cl27, polymorph S153

The nominal charges in K2Tl2Ag2Sn9Au3Cl27 are K +1, Tl +1, Ag +1, Sn +2, Au +1 and Cl -1.

Local structure and the atoms' vibrations of polymorph S153: near contacts, from the learned potential's harmonic phonons
| Pair | Contacts in the primitive cell | Mean length (Å) | Static variance (Å²) | Thermal σ² at 20 K (Å²) | At 300 K | Range of lengths (Å) | Range of σ² at 300 K |
| --- | --- | --- | --- | --- | --- | --- | --- |
| K–Cl | 16 | 3.310 | 0.0167 | 0.0105 | 0.0629 | 3.096 to 3.560 | 0.0238 to 0.1448 |
| Ag–Cl from 2.51 Å | 10 | 2.717 | 0.0146 | 0.0064 | 0.0411 | 2.510 to 2.909 | 0.0085 to 0.1408 |
| Ag–Cl from 3.12 Å | 1 | 3.120 | 0.0000 | 0.0116 | 0.1003 | 3.120 to 3.120 | 0.1003 to 0.1003 |
| Sn–Cl | 27 | 2.437 | 0.0035 | 0.0022 | 0.0043 | 2.376 to 2.604 | 0.0032 to 0.0082 |
| Au–Cl from 2.60 Å | 1 | 2.605 | 0.0000 | 0.0042 | 0.0201 | 2.605 to 2.605 | 0.0201 to 0.0201 |
| Au–Cl from 2.83 Å | 1 | 2.834 | 0.0000 | 0.0055 | 0.0356 | 2.834 to 2.834 | 0.0356 to 0.0356 |
| Tl–Cl | 20 | 3.491 | 0.0691 | 0.0101 | 0.0876 | 3.150 to 4.123 | 0.0297 to 0.2057 |
| Sn–Au | 7 | 2.570 | 0.0008 | 0.0013 | 0.0042 | 2.536 to 2.612 | 0.0031 to 0.0061 |

The atoms' vibrations in S153, where β is the reduced partition function ratio for a nominal isotope one unit heavier than the element's mean mass
| Element | Kinetic energy at 300 K (meV) | Mean force constant (N/m) | 1000 ln β per mass unit at 300 K | At 600 K |
| --- | --- | --- | --- | --- |
| Cl | 41.09 | 67 | 2.46 | 0.63 |
| K | 39.44 | 21 | 0.63 | 0.16 |
| Ag | 39.26 | 42 | 0.17 | 0.04 |
| Sn | 40.71 | 187 | 0.62 | 0.16 |
| Au | 39.35 | 90 | 0.11 | 0.03 |
| Tl | 38.89 | 18 | 0.02 | 0.01 |

Limits and warnings
The motion is harmonic, so the peaks are symmetric. These values have no error bar of their own.
For these phonons DFT's structure of S153 was relaxed afresh in the learned potential, which changed it by 0.5% in volume and up to 0.55 Å in an atom's place. The phonons are those of the result, which can differ from the search's structure too.
In S153 52% of the rms force at 300 K isn't harmonic, so its values at that temperature and above are rough.
For Ag in S153 68% of the rms force isn't harmonic at 100 K, so that element's motion is rough from there.
No separate long-range electric term is added to the phonons, so the splitting of longitudinal from transverse optical modes is missing at Γ and rough near it.
The Tl–Cl shell has no clear end, as the next distance after 4.123 Å is 4.433 Å.

Wall time and hardware
The phonons, the pair distributions and the neutron spectra together, in the learned potential, for S153 (45 atoms in the cell): 39 s on one H100 and 20 CPU cores, both shared with up to five other calculations.
